# The study of a defect in HSE06 for S1: Se4Si3Cl4

Its self-consistent runs, the preliminary ones and those for corrections included. Energies and band edges depend on the cutoff and k-points, and different programs and functionals share no zero. A gap that is reported also takes in k-points off these meshes
| Program | Functional | Cutoff (eV) | Cell | Å³/atom | k-points | Energy (eV) | Band edges on its mesh (eV) | Pressure (GPa) | Largest force (eV/Å) |
| --- | --- | --- | --- | --- | --- | --- | --- | --- | --- |
| Our DFT code | r2scan+rvv10 | 500 | Si6Se8Cl8 | 27.720 | 10 | −56329.35491 | 3.1159 6.1272 | −0.001 | 0.0488 |
| Our DFT code | r2scan+rvv10 | 500 | Si6Se8Cl8 | 27.531 | 10 | −56329.36023 | 3.1891 6.1422 | 0.000 | 0.0002 |
| Our DFT code | r2scan+rvv10 | 500 | Si6Se8Cl8 | 27.531 | 31 | −56329.36104 | 3.2138 6.1412 | −0.000 | 0.0010 |
| Our DFT code | r2scan (the frozen core as stored) | 500 | Si6Se8Cl8 | 27.531 | 10 | −56348.08408 | 3.1997 6.1721 | 0.523 | 0.0667 |
| Our DFT code | r2scan (the frozen core as stored) | 500 | Si6Se8Cl8 | 27.531 | 31 | −56348.08484 | 3.2240 6.1709 | 0.522 | 0.0666 |
| Our DFT code | r2scan (the frozen core as stored) | 500 | Si6Se8Cl8 | 27.531 | 31 | −56348.08484 | 3.2240 6.1709 |  |  |
| Our DFT code | hse06 (the frozen core as stored) | 500 | Si6Se8Cl8 | 27.531 | 6 | −56241.74473 | 2.8222 6.3837 |  |  |
| Our DFT code | r2scan (the frozen core as stored) | 500 | Si6Se8Cl8 | 27.531 | 20 | −56348.08472 | 3.2043 6.2333 | 0.522 | 0.0666 |
| VASP | r2scan | 330 | Si6Se8Cl8 | 27.531 | 20 | −235.82722 |  | 0.450 | 0.0953 |
| VASP | r2scan+rvv10 | 330 | Si6Se8Cl8 | 27.531 | 20 | −232.19145 |  | −0.082 | 0.0455 |
| Our DFT code | r2scan | 500 | Si6Se8Cl8 | 27.531 | 10 | −56348.09668 | 3.2038 6.1804 | 0.592 | 0.0490 |
| Our DFT code | r2scan | 500 | Si6Se8Cl8 | 27.531 | 31 | −56348.09744 | 3.2280 6.1793 | 0.591 | 0.0483 |
| Our DFT code | r2scan | 500 | Si6Se8Cl8 | 27.531 | 10 | −56348.09668 | 3.2038 6.1804 |  |  |

Its other runs
| Program | Run | Functional | Cutoff or basis | Atoms | k-mesh | Charge | Energy (eV) | Levels round the gap (eV) |
| --- | --- | --- | --- | --- | --- | --- | --- | --- |
| VASP | supercell | pbesol | 300 eV | 66 | one point |  | −294.97430 | 1.365 1.390 4.087 4.244 |
| VASP | supercell | pbesol | 300 eV | 66 | one point | +1 | −295.55618 | 1.231 1.289 3.633 3.848 |
| VASP | supercell | pbesol | 300 eV | 66 | one point | +1 | −295.57012 | 1.231 1.278 3.617 3.864 |
| VASP | supercell | pbesol | 300 eV | 66 | one point | +1 | −295.48377 | 1.218 1.286 3.579 3.704 |
| VASP | supercell | pbesol | 300 eV | 66 | one point | -1 | −289.45316 | 1.931 2.863 4.132 4.270 |
| VASP | supercell | pbesol | 300 eV | 66 | one point | -1 | −289.93182 | 1.743 1.825 3.959 4.209 |
| VASP | supercell | pbesol | 300 eV | 66 | one point | -1 | −289.90130 | 1.631 1.690 3.980 4.202 |
| VASP | supercell | pbesol | 300 eV | 66 | one point | -1 | −290.11569 | 1.907 2.160 4.158 4.292 |
| VASP | supercell | pbesol | 300 eV | 66 | one point | -1 | −289.62395 | 1.716 2.631 4.153 4.319 |
| VASP | supercell | pbesol | 300 eV | 66 | one point | +1 | −295.47624 | 1.261 1.298 3.488 3.734 |
| VASP | supercell | pbesol | 300 eV | 66 | one point |  | −292.52011 | 1.407 2.564 4.103 4.265; 1.374 1.429 3.259 4.110 |
| VASP | supercell | pbesol | 300 eV | 66 | one point |  | −292.44265 | 1.506 2.451 4.029 4.177; 1.395 1.557 2.938 4.050 |
| VASP | supercell | pbesol | 300 eV | 66 | one point |  | −292.52011 | 1.416 2.577 4.113 4.269; 1.385 1.439 3.271 4.120 |
| VASP | supercell | r2scan+rvv10 | 330 eV | 66 | one point |  | −696.53460 | 1.112 1.131 4.254 4.455 |
| VASP | supercell | r2scan+rvv10 | 330 eV | 66 | one point | +1 | −690.51114 | 0.978 1.022 3.817 4.009 |
| VASP | supercell | r2scan+rvv10 | 330 eV | 66 | one point | -1 | −685.13017 | 1.678 1.978 4.348 4.481 |
| VASP | supercell | r2scan+rvv10 | 330 eV | 66 | one point |  | −687.61463 | 1.134 2.315 4.284 4.470; 1.113 1.155 3.676 4.295 |
| VASP | supercell | pbesol | 300 eV | 66 | one point |  | −294.97167 | 1.357 1.384 4.080 4.238 |
| VASP | supercell | hse06 | 330 eV | 66 | one point | +1 | −341.22124 | 0.618 0.664 4.089 4.300 |
| VASP | supercell | hse06 | 330 eV | 66 | one point |  | −340.82879 | 0.744 0.769 4.537 4.715 |
| VASP | supercell | hse06 | 330 eV | 66 | one point |  | −338.24808 | 0.776 2.067 4.572 4.740; 0.758 0.806 3.824 4.583 |
| VASP | supercell | hse06 | 330 eV | 66 | one point | -1 | −335.76499 | 1.305 1.727 4.626 4.747 |
